# The study of a defect in HSE06 for S1: LiSn2Pd2Cl9

Its self-consistent runs, the preliminary ones and those for corrections included. Energies and band edges depend on the cutoff and k-points, and different programs and functionals share no zero. A gap that is reported also takes in k-points off these meshes
| Program | Functional | Cutoff (eV) | Cell | Å³/atom | k-points | Energy (eV) | Band edges on its mesh (eV) | Pressure (GPa) | Largest force (eV/Å) |
| --- | --- | --- | --- | --- | --- | --- | --- | --- | --- |
| Our DFT code | r2scan+rvv10 | 500 | Li1Pd2Sn2Cl9 | 26.305 | 18 | −36007.27052 | 3.4527 4.8460 | −0.038 | 0.0298 |
| Our DFT code | r2scan+rvv10 | 500 | Li1Pd2Sn2Cl9 | 26.284 | 18 | −36007.27089 | 3.4637 4.8568 | −0.000 | 0.0035 |
| Our DFT code | r2scan+rvv10 | 500 | Li1Pd2Sn2Cl9 | 26.284 | 62 | −36007.27090 | 3.4636 4.8568 | −0.000 | 0.0035 |
| Our DFT code | r2scan (the frozen core as stored) | 500 | Li1Pd2Sn2Cl9 | 26.284 | 18 | −36020.56348 | 3.4709 4.8650 | 0.726 | 0.0381 |
| Our DFT code | r2scan (the frozen core as stored) | 500 | Li1Pd2Sn2Cl9 | 26.284 | 62 | −36020.56348 | 3.4708 4.8650 | 0.726 | 0.0382 |
| Our DFT code | r2scan (the frozen core as stored) | 500 | Li1Pd2Sn2Cl9 | 26.284 | 62 | −36020.56348 | 3.4708 4.8650 |  |  |
| Our DFT code | hse06 (the frozen core as stored) | 500 | Li1Pd2Sn2Cl9 | 26.284 | 18 | −35946.74971 | 2.7658 5.2234 |  |  |
| Our DFT code | r2scan (the frozen core as stored) | 500 | Li1Pd2Sn2Cl9 | 26.284 | 31 | −36020.56350 | 3.4708 4.8751 | 0.726 | 0.0382 |
| VASP | r2scan | 330 | Li1Pd2Sn2Cl9 | 26.284 | 31 | −166.92341 |  | 0.556 | 0.0864 |
| VASP | r2scan+rvv10 | 330 | Li1Pd2Sn2Cl9 | 26.284 | 31 | −163.46868 |  | −0.128 | 0.0569 |
| Our DFT code | r2scan | 500 | Li1Pd2Sn2Cl9 | 26.284 | 18 | −36020.58227 | 3.4758 4.8718 | 0.740 | 0.0361 |
| Our DFT code | r2scan | 500 | Li1Pd2Sn2Cl9 | 26.284 | 62 | −36020.58227 | 3.4757 4.8717 | 0.740 | 0.0362 |
| Our DFT code | r2scan | 500 | Li1Pd2Sn2Cl9 | 26.284 | 18 | −36020.58227 | 3.4758 4.8718 |  |  |
| Our DFT code | r2scan | 500 | Li1Pd2Sn2Cl9 | 26.284 | 38 | −36020.58228 | 3.4757 4.8847 |  |  |

Its other runs
| Program | Run | Functional | Cutoff or basis | Atoms | k-mesh | Charge | Energy (eV) | Levels round the gap (eV) |
| --- | --- | --- | --- | --- | --- | --- | --- | --- |
| VASP | supercell | pbesol | 300 eV | 56 | one point |  | −210.93107 | 1.181 1.267 2.532 2.644 |
| VASP | supercell | pbesol | 300 eV | 55 | one point | +1 | −208.55532 | 1.031 1.192 1.649 2.519 |
| VASP | supercell | pbesol | 300 eV | 55 | one point | +1 | −209.37844 | 1.045 1.200 2.305 2.373 |
| VASP | supercell | pbesol | 300 eV | 55 | one point | +1 | −209.21032 | 1.021 1.191 2.255 2.413 |
| VASP | supercell | pbesol | 300 eV | 55 | one point | -1 | −205.24024 | 1.288 1.709 2.337 2.460 |
| VASP | supercell | pbesol | 300 eV | 55 | one point | -1 | −205.23860 | 1.286 1.708 2.335 2.457 |
| VASP | supercell | pbesol | 300 eV | 55 | one point | -1 | −205.23913 | 1.285 1.707 2.336 2.458 |
| VASP | supercell | pbesol | 300 eV | 55 | one point | -1 | −205.31291 | 1.448 1.683 2.323 2.464 |
| VASP | supercell | pbesol | 300 eV | 55 | one point |  | −207.17437 | 1.208 1.972 2.407 2.530; 1.062 1.290 2.380 2.417 |
| VASP | supercell | pbesol | 300 eV | 55 | one point |  | −207.03840 | 1.128 1.517 2.402 2.508; 1.096 1.165 1.917 2.412 |
| VASP | supercell | pbesol | 300 eV | 55 | one point |  | −207.17286 | 1.206 2.071 2.388 2.516; 1.074 1.290 2.390 2.470 |
| VASP | supercell | r2scan+rvv10 | 330 eV | 56 | one point |  | −653.90612 | 1.410 1.500 2.913 3.011 |
| VASP | supercell | r2scan+rvv10 | 330 eV | 55 | one point | +1 | −648.36742 | 1.269 1.431 2.661 2.768 |
| VASP | supercell | r2scan+rvv10 | 330 eV | 55 | one point | -1 | −643.76896 | 1.508 1.954 2.695 2.818 |
| VASP | supercell | r2scan+rvv10 | 330 eV | 55 | one point |  | −646.01186 | 1.415 2.025 2.777 2.897; 1.282 1.549 2.778 2.876 |
| VASP | supercell | pbesol | 300 eV | 56 | one point |  | −210.91925 | 1.182 1.266 2.525 2.644 |
| VASP | supercell | hse06 | 330 eV | 55 | one point | +1 | −240.84876 | 0.570 0.727 3.015 3.117 |
| VASP | supercell | hse06 | 330 eV | 56 | one point |  | −242.68978 | 0.688 0.788 3.264 3.342 |
| VASP | supercell | hse06 | 330 eV | 55 | one point |  | −238.47812 | 0.700 1.554 3.129 3.240; 0.564 0.847 3.130 3.235 |
| VASP | supercell | hse06 | 330 eV | 55 | one point | -1 | −235.96050 | 1.000 1.629 3.022 3.156 |
